# Phonons of In2O3 in DFT: In3Ag3N4O16

Calculated with VASP (r²SCAN+rVV10) and phonopy.

## The displacements

| Run | Atom | Displacement (Å) | Energy above the undisplaced cell (meV) | Restoring force over displacement (eV/Å²) | Electronic steps |
| --- | --- | --- | --- | --- | --- |
| 1 | O 1 | 0.0000 0.0000 0.0200 | 2.23 | 10.850 | 17 |
| 2 | O 1 | 0.0000 0.0200 0.0000 | 2.20 | 10.752 | 60 |
| 3 | O 1 | −0.0200 0.0000 0.0000 | 2.92 | 14.224 | 31 |
| 4 | In 49 | −0.0141 0.0000 0.0141 | 3.52 | 17.122 | 39 |
| 5 | In 49 | 0.0000 0.0200 0.0000 | 3.19 | 15.553 | 16 |
| 6 | In 53 | 0.0000 0.0000 0.0200 | 3.34 | 16.537 | 21 |
| 7 | O 1 | 0.0000 0.0000 −0.0200 | 2.18 | 10.586 | 10 |
| 8 | O 1 | 0.0000 −0.0200 0.0000 | 2.19 | 10.537 | 36 |
| 9 | O 1 | 0.0200 0.0000 0.0000 | 2.89 | 14.073 | 13 |
| 10 | In 49 | 0.0141 0.0000 −0.0141 | 3.36 | 16.974 | 21 |
| 11 | In 49 | 0.0000 −0.0200 0.0000 | 3.23 | 15.577 | 13 |
| 12 | In 53 | 0.0000 0.0000 −0.0200 | 3.20 | 16.330 | 40 |

## The run that the report quotes

```
DAV:  15    -0.114084767982E+04    0.26991E-03   -0.15152E-04 10992   0.347E-01    0.159E+00
DAV:  16    -0.114084709457E+04    0.58525E-03   -0.77098E-04 11304   0.131E+00    0.981E-01
DAV:  17    -0.114084695263E+04    0.14194E-03   -0.10868E-03 12384   0.113E+00    0.316E-01
DAV:  18    -0.114084702410E+04   -0.71470E-04   -0.93628E-04 12200   0.582E-01    0.292E-01
DAV:  19    -0.114084702235E+04    0.17566E-05   -0.12473E-04 11624   0.169E-01    0.226E-01
DAV:  20    -0.114084702309E+04   -0.74608E-06   -0.36166E-05  8584   0.201E-01    0.262E-01
DAV:  21    -0.114084702143E+04    0.16634E-05   -0.24406E-06  4952   0.574E-02
   1 F= -.11408470E+04 E0= -.11408470E+04  d E =-.534740E-14
```

```
  FREE ENERGIE OF THE ION-ELECTRON SYSTEM (eV)
  ---------------------------------------------------
  free  energy   TOTEN  =     -1140.84702143 eV

  energy  without entropy=    -1140.84702143  energy(sigma->0) =    -1140.84702143
 POSITION                                       TOTAL-FORCE (eV/Angst)
 -----------------------------------------------------------------------------------
     -6.40598      6.03368      3.64532        -0.002967     -0.000382     -0.004868
     -1.33801      0.96571      8.71329        -0.000537     -0.006978      0.001435
     -6.49062      3.72995      6.03368         0.000483     -0.001734     -0.005254
     -1.42265      8.79792      0.96571         0.000723     -0.007236      0.007165
     -6.49062      6.40598      9.17023        -0.001240      0.004855      0.006987
     -1.42265      1.33801      4.10226         0.000544      0.000879     -0.003351
     -3.72995      0.96572      1.42264         0.000477      0.000632      0.002061
     -8.79792      6.03369      6.49061         0.002812      0.004074     -0.013249
     -8.71329      1.33801      9.17023         0.001631     -0.006879      0.006364
     -3.64532      6.40598      4.10226         0.001789     -0.001696     -0.005332
     -8.79792      0.96572      3.64531        -0.000841      0.003421     -0.005121
     -3.72995      6.03369      8.71328        -0.010514      0.001776      0.003224
     -0.96571      1.42265      1.33801         0.005645      0.004227      0.005920
     -6.03368      6.49062      6.40598         0.000725      0.001340     -0.002318
     -6.03369      1.42265      3.72995        -0.001064      0.000854     -0.001881
     -0.96572      6.49062      8.79792         0.012854     -0.025036      0.046893
     -6.03369      3.64532      8.79792         0.008961     -0.001283      0.003349
     -0.96572      8.71329      3.72995         0.001038     -0.003070     -0.004926
     -3.72995      9.17023      3.64532         0.000655     -0.001137     -0.002156
     -8.79792      4.10226      8.71329        -0.023974      0.016334      0.051898
     -0.96571      3.64532      6.40598        -0.003489     -0.002220     -0.012675
     -6.03368      8.71329      1.33801        -0.002742     -0.002333      0.000818
     -9.17022      3.64531      1.33802         0.015535     -0.030176      0.048961
     -4.10225      8.71328      6.40599        -0.000031     -0.000273     -0.002236
     -1.33801      6.03368      1.42265        -0.027975      0.019759      0.055715
     -6.40598      0.96571      6.49062         0.000339     -0.000222     -0.001266
     -6.40599      4.10225      1.42265        -0.010007      0.000926      0.004477
     -1.33802      9.17022      6.49062        -0.000231      0.002299     -0.004750
     -6.49061      8.79792      4.10225        -0.000874     -0.000102     -0.002497
     -1.42264      3.72995      9.17022         0.019521      0.016544      0.034444
     -8.71328      3.72995      4.10225        -0.000541      0.001444     -0.011223
     -3.64531      8.79792      9.17022        -0.001749      0.002418      0.002341
     -8.71329      6.40599      0.96572         0.022524      0.017652      0.035726
     -3.64532      1.33802      6.03369         0.000155     -0.000409     -0.002042
     -9.17022      1.42264      6.40599         0.001632     -0.002187     -0.005259
     -4.10225      6.49061      1.33802         0.009979     -0.000566      0.003152
     -1.33802      4.10225      3.64532         0.003144      0.003350     -0.014276
     -6.40599      9.17022      8.71329         0.000355     -0.000187      0.001227
     -8.71329      8.79792      6.03368         0.001450      0.001548     -0.002381
     -3.64532      3.72995      0.96571        -0.000433      0.005158      0.007970
     -6.49062      1.33802      0.96572        -0.002798      0.002205      0.003143
     -1.42265      6.40599      6.03369        -0.001602      0.001385     -0.011083
     -4.10226      1.42265      8.79792        -0.001367     -0.001454      0.001015
     -9.17023      6.49062      3.72995        -0.003230     -0.002061     -0.012531
     -4.10226      3.64532      3.72995         0.001855      0.000144     -0.002034
     -9.17023      8.71329      8.79792         0.005907      0.002923      0.005583
     -8.79792      9.17023      1.42265        -0.000463     -0.007445      0.002179
     -3.72995      4.10226      6.49062        -0.002413     -0.000511     -0.003790
     -7.94614      0.00000      7.60195         0.006149      0.001333      0.003143
     -2.87817      5.06797      2.53398        -0.015102     -0.008814      0.012837
     -7.25777      5.06797      7.60195        -0.029934     -0.008975      0.013502
     -2.18980      0.00000      2.53398        -0.010661      0.001097      0.001008
      0.00000      5.06797      0.02000        -0.059624     -0.059641     -0.330743
     -5.06797      0.00000      5.06797         0.000272      0.000776      0.004068
     -5.06797      0.00000      0.00000         0.003172      0.000274     -0.005761
      0.00000      5.06797      5.06797        -0.002424      0.001615      0.019168
      0.00000      7.60195      2.18980         0.003030      0.038104      0.027726
     -5.06797      2.53398      7.25777         0.000491      0.002213      0.011108
     -5.06797      7.60195      2.87817        -0.000155      0.001605     -0.005814
      0.00000      2.53398      7.94614         0.002195      0.038771      0.014699
     -7.94614      5.06797      2.53398         0.040662      0.003171      0.032314
     -2.87817      0.00000      7.60195         0.010007     -0.000220      0.001547
     -7.25777      0.00000      2.53398        -0.004336      0.000019      0.001023
     -2.18980      5.06797      7.60195         0.025715      0.005217      0.033502
     -2.53398      2.18980      0.00000         0.004216      0.014577     -0.015128
     -7.60195      7.25777      5.06797        -0.000369      0.008150      0.009741
     -5.06797      2.53398      2.18980         0.002011     -0.002547      0.007854
      0.00000      7.60195      7.25777        -0.006634     -0.018212      0.026870
      0.00000      0.00000      5.06797         0.001650     -0.001648      0.007520
     -5.06797      5.06797      0.00000         0.001812     -0.000814     -0.011809
      0.00000      0.00000      0.00000         0.001253      0.001843     -0.012400
     -5.06797      5.06797      5.06797        -0.000491     -0.002998      0.007457
      0.00000      2.53398      2.87817        -0.006318     -0.018732      0.010817
     -5.06797      7.60195      7.94614         0.001718      0.000279     -0.006218
     -2.53398      2.87817      5.06797        -0.000685     -0.008006      0.010890
     -7.60195      7.94614      0.00000         0.004579     -0.001368     -0.016038
     -7.60195      2.87817      0.00000         0.002813     -0.005229     -0.036981
     -2.53398      7.94614      5.06797         0.000664     -0.008596      0.007845
     -7.60195      2.18980      5.06797         0.002894      0.005811      0.007801
     -2.53398      7.25777      0.00000         0.001782      0.010373     -0.037094
 -----------------------------------------------------------------------------------
    total drift:                               -0.005578     -0.005185      0.004405
```

## Frequencies at the wave vectors that the supercell holds, in THz

(0.500, 0.500, 0.500): 2.55 2.55 2.62 2.63 2.63 2.63 2.81 2.81 2.93 2.93 2.93 2.98 2.98 2.98 3.23 3.47 3.47 3.47 3.72 3.72 4.35 4.60 4.60 4.60 4.70 4.70 4.70 5.02 5.27 5.27 5.27 5.50 5.50 5.50 6.15 6.15 6.15 6.29 6.29 6.29 6.80 6.80 6.83 6.83 7.56 7.56 7.56 7.60 9.20 9.20 9.20 9.23 9.23 9.23 9.54 9.66 9.66 9.66 9.70 9.70 10.65 10.65 10.65 10.71 10.71 10.71 10.73 10.73 10.82 11.45 11.45 11.46 11.46 11.67 11.67 11.67 11.77 11.77 11.77 11.99 11.99 11.99 12.18 12.18 12.18 13.02 13.02 13.02 13.34 13.60 14.35 14.35 14.35 14.59 14.59 15.30 15.30 15.30 15.30 16.44 16.44 16.44 16.55 16.55 16.55 16.56 16.56 17.44 17.44 17.44 17.69 17.69 17.69 18.16 18.26 18.26 18.26 18.80 18.80 18.80

Further known sources of error: the electrons' incomplete convergence.
